# A shear to the peak of the stress for S27: Fr3Pd5

Its self-consistent runs, the preliminary ones and those for corrections included. Energies and band edges depend on the cutoff and k-points, and different programs and functionals share no zero
| Program | Functional | Cutoff (eV) | Cell | Å³/atom | k-points | Energy (eV) | Pressure (GPa) | Largest force (eV/Å) |
| --- | --- | --- | --- | --- | --- | --- | --- | --- |
| Our DFT code | r2scan+rvv10 | 500 | Fr6Pd10 | 35.071 | 38 | −158165.13525 | −0.000 | 0.0003 |
| Our DFT code | r2scan+rvv10 | 500 | Fr6Pd10 | 35.187 | 98 | −158165.14044 | 0.011 | 0.0039 |
| Our DFT code | r2scan+rvv10 | 500 | Fr6Pd10 | 35.187 | 74 | −158165.14100 | 0.019 | 0.0015 |
| Our DFT code | r2scan+rvv10 | 500 | Fr6Pd10 | 35.539 | 74 | −158165.12529 | −0.414 | 0.0005 |
| Our DFT code | r2scan+rvv10 | 500 | Fr6Pd10 | 35.539 | 74 | −158165.12676 | −0.389 | 0.0005 |
| Our DFT code | r2scan+rvv10 | 500 | Fr6Pd10 | 35.539 | 74 | −158165.13963 | −0.025 | 0.0012 |
| Our DFT code | r2scan+rvv10 | 500 | Fr6Pd10 | 35.187 | 74 | −158165.13292 | −0.006 | 0.0009 |
| Our DFT code | r2scan+rvv10 | 500 | Fr6Pd10 | 35.187 | 74 | −158165.14074 | 0.019 | 0.0006 |
| Our DFT code | r2scan+rvv10 | 500 | Fr6Pd10 | 35.171 | 74 | −158165.14138 | −0.001 | 0.0011 |
| Our DFT code | r2scan+rvv10 | 500 | Fr6Pd10 | 35.125 | 74 | −158165.13624 | −0.050 | 0.0008 |
| Our DFT code | r2scan+rvv10 | 500 | Fr6Pd10 | 35.281 | 74 | −158165.13809 | −0.002 | 0.0006 |
| Our DFT code | r2scan+rvv10 | 500 | Fr6Pd10 | 35.229 | 74 | −158165.13815 | −0.000 | 0.0007 |
| Our DFT code | r2scan+rvv10 | 500 | Fr6Pd10 | 35.306 | 74 | −158165.12770 | 0.011 | 0.0005 |
| Our DFT code | r2scan+rvv10 | 500 | Fr6Pd10 | 35.405 | 74 | −158165.12786 | 0.000 | 0.0005 |
| Our DFT code | r2scan+rvv10 | 500 | Fr6Pd10 | 35.405 | 74 | −158165.12788 | −0.001 | 0.0018 |
| Our DFT code | r2scan+rvv10 | 500 | Fr6Pd10 | 35.582 | 74 | −158165.11211 | 0.009 | 0.0019 |
| Our DFT code | r2scan+rvv10 | 500 | Fr6Pd10 | 35.678 | 74 | −158165.11255 | 0.002 | 0.0019 |
| Our DFT code | r2scan+rvv10 | 500 | Fr6Pd10 | 35.986 | 74 | −158165.11449 | −0.009 | 0.0002 |
| Our DFT code | r2scan+rvv10 | 500 | Fr6Pd10 | 36.265 | 74 | −158165.11664 | −0.024 | 0.0007 |
| Our DFT code | r2scan+rvv10 | 500 | Fr6Pd10 | 36.466 | 74 | −158165.11809 | −0.040 | 0.0021 |
| Our DFT code | r2scan+rvv10 | 500 | Fr6Pd10 | 36.443 | 74 | −158165.12063 | −0.046 | 0.0005 |
| Our DFT code | r2scan+rvv10 | 500 | Fr6Pd10 | 36.230 | 74 | −158165.12484 | −0.047 | 0.0005 |
| Our DFT code | r2scan+rvv10 | 500 | Fr6Pd10 | 35.500 | 74 | −158165.12882 | −0.008 | 0.0008 |
| Our DFT code | r2scan+rvv10 | 500 | Fr6Pd10 | 35.450 | 74 | −158165.13032 | −0.005 | 0.0004 |
| Our DFT code | r2scan+rvv10 | 500 | Fr6Pd10 | 35.440 | 74 | −158165.13045 | −0.001 | 0.0002 |
